# Powder patterns and thermal motion: Os5Pd3, polymorph S5

DFT here is VASP in r²SCAN+rVV10.

Os5Pd3 is treated as an alloy, with no charges.

Conventional cell of polymorph S5 at 300 K, from DFT's static cell and the learned potential's expansion by zero-point and thermal motion together
| Space group | a (Å) | b | c | α (°) | β | γ |
| --- | --- | --- | --- | --- | --- | --- |
| R3m | 2.738 | 2.738 | 105.972 | 90.0 | 90.0 | 120.0 |

Its highest X-ray peaks from 2θ = 3.1° to 70°, simulated for a wavelength of 1.5406 Å and lines 0.12° wide, each given by the reflection that adds the most at its top, and how far the learned potential's own cell would shift that
| h k l | d (Å) | 2θ (°) | Peak's height (highest = 100) | Shift in 2θ (°) |
| --- | --- | --- | --- | --- |
| 0 1 2 | 2.369 | 37.95 | 46 | −0.01 |
| 0 0 48 | 2.208 | 40.84 | 58 | 0.04 |
| 0 1 23 | 2.109 | 42.85 | 79 | 0.00 |
| 1 0 25 | 2.070 | 43.70 | 100 | 0.00 |
| 0 1 26 | 2.050 | 44.15 | 45 | 0.00 |
| 1 1 0 | 1.369 | 68.47 | 46 | −0.02 |

Mean square displacements in S5 at 300 K, in the learned potential (Å²)
| Pd | Os |
| --- | --- |
| 0.0043 | 0.0019 |

Limits and warnings
Texture, absorption, anomalous scattering and diffuse scattering are left out.
